# The insertion of one atom for F1-1: MgGa2Ge20

Its self-consistent runs, the preliminary ones and those for corrections included. Energies and band edges depend on the cutoff and k-points, and different programs and functionals share no zero
| Program | Functional | Cutoff (eV) | Cell | Å³/atom | k-points | Energy (eV) | Pressure (GPa) | Largest force (eV/Å) |
| --- | --- | --- | --- | --- | --- | --- | --- | --- |
| VASP | r2scan+rvv10 | 600 | Mg1Ga2Ge20Li1 | 22.014 | 8 | −299.12061 | −0.767 | 0.1291 |
| VASP | r2scan+rvv10 (spin) | 600 | Mg1Ga2Ge20Li1 | 22.014 | 8 | −299.12099 | −0.746 | 0.1322 |
| VASP | r2scan+rvv10 (spin) | 600 | Mg1Ga2Ge20Li1 | 22.014 | 8 | −299.12097 | −0.751 | 0.1324 |
| VASP | r2scan+rvv10 | 600 | Mg1Ga2Ge20Li1 | 21.661 | 8 | −299.18652 | −0.681 | 0.0401 |
| VASP | r2scan+rvv10 | 600 | Mg1Ga2Ge20Li1 | 21.645 | 8 | −299.18682 | 0.032 | 0.0140 |
| VASP | r2scan+rvv10 | 600 | Mg1Ga2Ge20Li1 | 22.066 | 8 | −299.06013 | −0.789 | 0.1075 |
| VASP | r2scan+rvv10 (spin) | 600 | Mg1Ga2Ge20Li1 | 22.066 | 8 | −299.06017 | −0.944 | 0.1067 |
| VASP | r2scan+rvv10 (spin) | 600 | Mg1Ga2Ge20Li1 | 22.066 | 8 | −299.06015 | −0.751 | 0.1072 |
| VASP | r2scan+rvv10 | 600 | Mg1Ga2Ge20Li1 | 21.768 | 8 | −299.12830 | −0.023 | 0.0096 |
| VASP | r2scan+rvv10 | 600 | Mg1Ga2Ge20Li1 | 21.733 | 8 | −299.18905 | −0.031 | 0.0026 |
| VASP | r2scan+rvv10 | 600 | Mg1Ga2Ge20Li1 | 21.733 | 10 | −299.19045 | −0.073 | 0.0547 |
| VASP | r2scan+rvv10 | 600 | Mg1Ga2Ge20 | 21.884 | 8 | −295.13937 | 0.030 | 0.0053 |
| VASP | r2scan+rvv10 | 600 | Mg1Ga2Ge20 | 21.884 | 10 | −295.19058 | 1.008 | 0.0242 |
